# A shear to the peak of the stress for F2-1: YScAl16Hg2O28

Its self-consistent runs, the preliminary ones and those for corrections included. Energies and band edges depend on the cutoff and k-points, and different programs and functionals share no zero. A gap that is reported also takes in k-points off these meshes
| Program | Functional | Cutoff (eV) | Cell | Å³/atom | k-points | Energy (eV) | Band edges on its mesh (eV) | Pressure (GPa) | Largest force (eV/Å) |
| --- | --- | --- | --- | --- | --- | --- | --- | --- | --- |
| Our DFT code | r2scan+rvv10 | 500 | Y1Hg2Sc1Al16O28 | 10.439 | 14 | −58275.98653 | 7.5937 10.6491 | −0.003 | 0.0066 |
| Our DFT code | r2scan+rvv10 | 500 | Y1Hg2Sc1Al16O28 | 10.439 | 38 | −58275.98653 | 7.6028 10.5380 | −0.003 | 0.0064 |
| Our DFT code | r2scan+rvv10 | 500 | Y1Hg2Sc1Al16O28 | 10.439 | 19 | −58275.97524 | 7.5813 10.5179 | −0.018 | 0.0008 |
| Our DFT code | r2scan+rvv10 | 500 | Y1Hg2Sc1Al16O28 | 10.543 | 19 | −58275.91840 | 7.4316 10.4181 | −1.790 | 0.0015 |
| Our DFT code | r2scan+rvv10 | 500 | Y1Hg2Sc1Al16O28 | 10.543 | 19 | −58275.92642 | 7.4626 10.3589 | −1.729 | 0.0018 |
| Our DFT code | r2scan+rvv10 | 500 | Y1Hg2Sc1Al16O28 | 10.543 | 19 | −58275.93630 | 7.3924 10.3813 | −1.349 | 0.0010 |
| Our DFT code | r2scan+rvv10 | 500 | Y1Hg2Sc1Al16O28 | 10.439 | 19 | −58275.95832 | 7.5780 10.5272 | −0.019 | 0.0024 |
| Our DFT code | r2scan+rvv10 | 500 | Y1Hg2Sc1Al16O28 | 10.439 | 19 | −58275.96910 | 7.5844 10.4592 | −0.082 | 0.0020 |
| Our DFT code | r2scan+rvv10 | 500 | Y1Hg2Sc1Al16O28 | 10.438 | 19 | −58275.97541 | 7.5836 10.5116 | −0.001 | 0.0015 |
| Our DFT code | r2scan+rvv10 | 500 | Y1Hg2Sc1Al16O28 | 10.435 | 19 | −58275.81192 | 7.5469 10.3711 | −0.039 | 0.0013 |
| Our DFT code | r2scan+rvv10 | 500 | Y1Hg2Sc1Al16O28 | 10.433 | 19 | −58275.81190 | 7.5509 10.3609 | −0.002 | 0.0017 |
| Our DFT code | r2scan+rvv10 | 500 | Y1Hg2Sc1Al16O28 | 10.426 | 19 | −58275.33736 | 7.5306 10.0439 | −0.060 | 0.0017 |
| Our DFT code | r2scan+rvv10 | 500 | Y1Hg2Sc1Al16O28 | 10.419 | 19 | −58275.33757 | 7.5492 10.0343 | 0.055 | 0.0014 |
| Our DFT code | r2scan+rvv10 | 500 | Y1Hg2Sc1Al16O28 | 10.422 | 19 | −58275.33793 | 7.5440 10.0310 | 0.002 | 0.0010 |
| Our DFT code | r2scan+rvv10 | 500 | Y1Hg2Sc1Al16O28 | 10.411 | 19 | −58274.72604 | 7.5200 9.8941 | 0.097 | 0.0055 |
| Our DFT code | r2scan+rvv10 | 500 | Y1Hg2Sc1Al16O28 | 10.423 | 19 | −58274.85326 | 7.5422 9.9149 | −0.340 | 0.0051 |
| Our DFT code | r2scan+rvv10 | 500 | Y1Hg2Sc1Al16O28 | 10.389 | 19 | −58274.86774 | 7.5953 9.9851 | 0.060 | 0.0101 |
| Our DFT code | r2scan+rvv10 | 500 | Y1Hg2Sc1Al16O28 | 10.395 | 19 | −58274.87091 | 7.5889 9.9731 | −0.020 | 0.0041 |
| Our DFT code | r2scan+rvv10 | 500 | Y1Hg2Sc1Al16O28 | 10.394 | 19 | −58274.87099 | 7.5911 9.9748 | 0.006 | 0.0064 |
| Our DFT code | r2scan+rvv10 | 500 | Y1Hg2Sc1Al16O28 | 10.428 | 19 | −58275.60621 | 7.5482 10.1359 | −0.018 | 0.0017 |
| Our DFT code | r2scan+rvv10 | 500 | Y1Hg2Sc1Al16O28 | 10.425 | 19 | −58275.60619 | 7.5541 10.1239 | 0.015 | 0.0009 |
| Our DFT code | r2scan+rvv10 | 500 | Y1Hg2Sc1Al16O28 | 10.417 | 19 | −58275.02300 | 7.5287 9.9584 | 0.053 | 0.0034 |
| Our DFT code | r2scan+rvv10 | 500 | Y1Hg2Sc1Al16O28 | 10.422 | 19 | −58275.03564 | 7.5140 9.9771 | −0.008 | 0.0068 |
| Our DFT code | r2scan+rvv10 | 500 | Y1Hg2Sc1Al16O28 | 10.429 | 19 | −58275.04995 | 7.5115 10.0199 | −0.238 | 0.0022 |
| Our DFT code | r2scan+rvv10 | 500 | Y1Hg2Sc1Al16O28 | 10.417 | 19 | −58275.05194 | 7.5248 10.0127 | 0.008 | 0.0044 |
| Our DFT code | r2scan+rvv10 | 500 | Y1Hg2Sc1Al16O28 | 10.415 | 19 | −58275.05421 | 7.5297 10.0210 | −0.010 | 0.0116 |
| Our DFT code | r2scan+rvv10 | 500 | Y1Hg2Sc1Al16O28 | 10.414 | 19 | −58275.05431 | 7.5340 10.0263 | 0.008 | 0.0022 |
| Our DFT code | r2scan+rvv10 | 500 | Y1Hg2Sc1Al16O28 | 10.424 | 19 | −58275.47946 | 7.5501 10.0728 | 0.009 | 0.0089 |
| Our DFT code | r2scan+rvv10 | 500 | Y1Hg2Sc1Al16O28 | 10.421 | 19 | −58275.18415 | 7.5377 9.9957 | −0.008 | 0.0028 |
| Our DFT code | r2scan+rvv10 | 500 | Y1Hg2Sc1Al16O28 | 10.420 | 19 | −58275.18477 | 7.5358 9.9993 | −0.003 | 0.0033 |
